# Searches of neighbouring compositions: Ba12Mg7Be2As6Cl24

DFT here is VASP in r²SCAN+rVV10. “The potential” is a learned interatomic potential.

BaCl2, as DFT relaxed it:
Fm-3m; a 7.288, b 7.288, c 7.288, α 90.0, β 90.0, γ 90.0
Ba 4a 0.000 0.000 0.000
Cl 8c 0.250 0.250 0.750
Ba has 8 Cl at 3.16 Å.

The relaxation of BaCl2 on the coarser k-mesh, printed by the script:
step  energy/eV  volume/Å³  force/(eV/Å)  pressure/GPa  cycles
   1  -47.81908     98.719             0        -0.555       9
   2  -47.82247     96.758             0         0.109       9

VASP's OSZICAR for BaCl2, on the final 6×6×6 k-mesh:
       N       E                     dE             d eps       ncg     rms          rms(c)
DAV:   1    -0.478250515621E+02   -0.47825E+02   -0.67438E-01  1152   0.462E+00    0.105E+00
DAV:   2    -0.478232395757E+02    0.18120E-02   -0.18151E-02  1680   0.826E-01    0.726E-01
DAV:   3    -0.478224560941E+02    0.78348E-03   -0.62221E-03  1632   0.367E-01    0.147E-01
DAV:   4    -0.478224384956E+02    0.17599E-04   -0.62239E-04  1360   0.116E-01    0.835E-02
DAV:   5    -0.478224723285E+02   -0.33833E-04   -0.83353E-05  1424   0.427E-02    0.217E-02
DAV:   6    -0.478224733039E+02   -0.97539E-06   -0.15471E-05  1552   0.149E-02    0.116E-02
DAV:   7    -0.478224761639E+02   -0.28600E-05   -0.22950E-06  1408   0.883E-03    0.473E-03
DAV:   8    -0.478224756910E+02    0.47293E-06   -0.18496E-07  1088   0.241E-03
   1 F= -.47822476E+02 E0= -.47822476E+02  d E =-.112808E-16

The lowest of them:
P1; a 7.150, b 7.357, c 18.805, α 83.5, β 84.1, γ 89.8
Ba 0.123 0.072 0.610
Ba 0.003 0.956 0.007
Ba 0.058 0.511 0.814
Ba 0.452 0.881 0.209
Ba 0.621 0.592 0.627
Ba 0.506 0.457 0.007
Ba 0.558 0.019 0.808
Ba 0.967 0.393 0.193
Mg 0.077 0.991 0.389
Mg 0.318 0.318 0.379
Mg 0.630 0.153 0.469
Mg 0.771 0.592 0.419
Be 0.122 0.493 0.484
Be 0.311 0.757 0.455
As 0.454 0.983 0.382
As 0.966 0.284 0.444
As 0.433 0.480 0.486
As 0.995 0.755 0.501
Cl 0.851 0.805 0.717
Cl 0.324 0.469 0.262
Cl 0.324 0.786 0.719
Cl 0.724 0.166 0.111
Cl 0.283 0.737 0.909
Cl 0.779 0.736 0.909
Cl 0.243 0.173 0.100
Cl 0.337 0.301 0.711
Cl 0.749 0.627 0.295
Cl 0.034 0.998 0.267
Cl 0.847 0.297 0.707
Cl 0.228 0.684 0.102
Cl 0.780 0.235 0.909
Cl 0.282 0.234 0.908
Cl 0.728 0.673 0.104
Cl 0.574 0.021 0.587
Ba has 7 or 8 As/Cl at 3.03–3.62 Å; Mg has 4 As/Cl at 2.33–2.81 Å; Be has 3 As at 2.16–2.33 Å.

The lowest states of the two searches for Ba6Mg4BeAs3Cl13, in the potential:
group  atoms  Å³/atom  meV/atom
P1        27    27.69       0.0
P1        27    27.84       1.6
P1        27    27.24       8.5
P1        54    27.31      11.4
P1        54    27.81      11.5
P1        27    27.51      11.8
P21       54    26.78      17.8
P1        54    28.74      19.7
P1        54    27.86      24.7
P1        54    28.53      25.3
P1        54    28.23      25.8
P1        54    26.98      26.3

The lowest of them:
P1; a 7.660, b 9.884, c 11.334, α 72.5, β 74.6, γ 68.0
Ba 0.651 0.624 0.951
Ba 0.353 0.670 0.619
Ba 0.992 0.674 0.214
Ba 0.666 0.276 0.364
Ba 0.330 0.256 0.938
Ba 0.006 0.344 0.627
Mg 0.820 0.875 0.531
Mg 0.971 0.951 0.832
Mg 0.253 0.075 0.403
Mg 0.468 0.855 0.213
Be 0.668 0.050 0.147
As 0.682 0.929 0.010
As 0.620 0.943 0.349
As 0.993 0.020 0.587
Cl 0.214 0.721 0.927
Cl 0.574 0.828 0.696
Cl 0.043 0.534 0.793
Cl 0.613 0.432 0.795
Cl 0.070 0.126 0.883
Cl 0.723 0.524 0.441
Cl 0.610 0.273 0.100
Cl 0.229 0.333 0.354
Cl 0.421 0.299 0.629
Cl 0.423 0.627 0.221
Cl 0.152 0.035 0.225
Cl 0.070 0.658 0.474
Cl 0.946 0.425 0.127
Ba has 8 As/Cl at 3.01–3.71 Å; Mg has 4 As/Cl at 2.35–2.67 Å; Be has 3 As/Cl at 2.01–2.21 Å.

The lowest states of the two searches for Ba6Mg3BeAs3Cl11, in the potential:
group  atoms  Å³/atom  meV/atom
Cm        24    28.63       0.0
P1        48    28.99       0.5
P1        48    28.94       3.9
P1        48    28.78       4.2
P1        24    28.65       4.7
P1        48    28.68       5.2
P1        48    26.95      23.1
P1        48    27.20      24.1
P1        48    27.71      24.2
P1        48    27.78      25.3
P1        48    27.57      25.3
P1        48    27.10      27.2

The lowest of them:
Cm; a 9.825, b 10.143, c 13.792, α 90.0, β 90.0, γ 90.0
Ba 4b 0.413 0.738 0.030
Ba 4b 0.418 0.741 0.562
Ba 2a 0.167 0.000 0.293
Ba 2a 0.656 0.000 0.300
Mg 4b 0.684 0.158 0.787
Mg 2a 0.225 0.000 0.807
Be 2a 0.471 0.000 0.736
As 4b 0.401 0.805 0.798
As 2a 0.651 0.000 0.642
Cl 2a 0.108 0.000 0.957
Cl 4b 0.662 0.248 0.160
Cl 2a 0.915 0.000 0.425
Cl 2a 0.106 0.000 0.654
Cl 2a 0.908 0.000 0.167
Cl 2a 0.408 0.000 0.432
Cl 2a 0.414 0.000 0.146
Cl 4b 0.666 0.747 0.424
Cl 2a 0.716 0.000 0.934
Ba has 7 or 8 As/Cl at 3.03–3.76 Å; Mg has 4 As/Cl at 2.37–2.81 Å; Be has 3 As at 2.19–2.26 Å.

The lowest states of the two searches for Ba7Mg5BeAs4Cl14, in the potential:
group  atoms  Å³/atom  meV/atom
P1        62    27.87       0.0
P1        62    27.89       5.9
P1        31    28.08       7.3
P1        31    27.97       8.0
P1        62    28.05       8.4
P1        62    28.29       9.7
P1        62    29.10      18.7
P1        62    29.00      18.7
P1        62    28.92      19.2
P1        62    28.95      19.5
P1        62    29.03      19.6
P1        62    29.08      19.6

The lowest of them:
P1; a 8.312, b 8.561, c 27.126, α 85.2, β 89.9, γ 64.0
Ba 0.539 0.440 0.030
Ba 0.263 0.678 0.431
Ba 0.655 0.660 0.309
Ba 0.325 0.170 0.377
Ba 0.639 0.086 0.197
Ba 0.135 0.164 0.098
Ba 0.838 0.379 0.502
Ba 0.539 0.940 0.530
Ba 0.264 0.178 0.931
Ba 0.655 0.160 0.809
Ba 0.325 0.670 0.877
Ba 0.639 0.585 0.697
Ba 0.135 0.664 0.598
Ba 0.839 0.879 0.002
Mg 0.889 0.140 0.318
Mg 0.154 0.674 0.295
Mg 0.231 0.688 0.156
Mg 0.736 0.611 0.170
Mg 0.192 0.032 0.240
Mg 0.889 0.640 0.818
Mg 0.155 0.173 0.795
Mg 0.230 0.188 0.656
Mg 0.736 0.111 0.670
Mg 0.192 0.532 0.740
Be 0.040 0.427 0.231
Be 0.041 0.926 0.731
As 0.973 0.700 0.214
As 0.419 0.847 0.181
As 0.212 0.912 0.328
As 0.863 0.304 0.225
As 0.972 0.199 0.714
As 0.419 0.346 0.681
As 0.212 0.411 0.828
As 0.864 0.803 0.725
Cl 0.196 0.287 0.567
Cl 0.292 0.268 0.255
Cl 0.446 0.449 0.329
Cl 0.591 0.760 0.425
Cl 0.684 0.008 0.316
Cl 0.811 0.564 0.084
Cl 0.349 0.390 0.130
Cl 0.509 0.263 0.462
Cl 0.196 0.787 0.067
Cl 0.175 0.046 0.473
Cl 0.451 0.110 0.033
Cl 0.798 0.101 0.099
Cl 0.030 0.568 0.364
Cl 0.844 0.312 0.385
Cl 0.685 0.508 0.816
Cl 0.292 0.768 0.756
Cl 0.446 0.949 0.830
Cl 0.592 0.260 0.925
Cl 0.953 0.207 0.995
Cl 0.811 0.063 0.584
Cl 0.348 0.890 0.630
Cl 0.510 0.763 0.962
Cl 0.952 0.706 0.495
Cl 0.175 0.546 0.973
Cl 0.450 0.610 0.533
Cl 0.797 0.601 0.599
Cl 0.031 0.068 0.864
Cl 0.845 0.812 0.885
Ba has 7 to 9 As/Cl at 2.99–3.80 Å; Mg has 4 As/Cl at 2.37–2.73 Å; Be has 3 As/Cl at 2.01–2.17 Å.

The lowest states of the two searches for Ba7Mg3BeAs3Cl13, in the potential:
group  atoms  Å³/atom  meV/atom
P1        54    28.49       0.0
P1        54    28.55       0.4
P1        54    28.64       7.9
P1        54    29.11       9.8
P1        54    29.66      10.1
P1        54    29.13      12.3
P1        27    28.06      38.6
P1        54    27.90      43.3
P1        54    28.87      46.4
P1        54    28.40      47.9
P1        54    28.38      49.6
P1        54    27.93      50.3

The lowest of them:
P1; a 9.389, b 12.914, c 14.205, α 98.7, β 99.8, γ 111.2
Ba 0.522 0.733 0.111
Ba 0.187 0.755 0.763
Ba 0.261 0.082 0.366
Ba 0.402 0.426 0.264
Ba 0.731 0.417 0.590
Ba 0.426 0.088 0.035
Ba 0.054 0.397 0.936
Ba 0.017 0.735 0.116
Ba 0.737 0.843 0.762
Ba 0.768 0.052 0.371
Ba 0.374 0.776 0.458
Ba 0.885 0.417 0.268
Ba 0.214 0.414 0.575
Ba 0.922 0.077 0.045
Mg 0.809 0.086 0.637
Mg 0.858 0.755 0.423
Mg 0.604 0.120 0.787
Mg 0.420 0.248 0.694
Mg 0.575 0.434 0.949
Mg 0.146 0.124 0.788
Be 0.283 0.028 0.585
Be 0.001 0.956 0.570
As 0.891 0.134 0.824
As 0.747 0.886 0.536
As 0.540 0.129 0.591
As 0.448 0.223 0.868
As 0.138 0.852 0.561
As 0.127 0.144 0.589
Cl 0.541 0.235 0.253
Cl 0.237 0.275 0.061
Cl 0.567 0.686 0.312
Cl 0.905 0.886 0.285
Cl 0.165 0.995 0.139
Cl 0.190 0.556 0.144
Cl 0.662 0.516 0.129
Cl 0.842 0.662 0.693
Cl 0.750 0.542 0.419
Cl 0.104 0.951 0.864
Cl 0.258 0.776 0.991
Cl 0.055 0.480 0.733
Cl 0.808 0.273 0.063
Cl 0.876 0.309 0.453
Cl 0.650 0.995 0.143
Cl 0.221 0.515 0.396
Cl 0.400 0.904 0.294
Cl 0.772 0.805 0.988
Cl 0.403 0.534 0.930
Cl 0.409 0.337 0.453
Cl 0.396 0.679 0.650
Cl 0.023 0.680 0.314
Cl 0.519 0.946 0.861
Cl 0.839 0.533 0.932
Cl 0.514 0.450 0.716
Cl 0.047 0.207 0.274
Ba has 7 to 9 As/Cl at 2.94–3.85 Å; Mg has 4 or 6 As/Cl at 2.37–3.03 Å; Be has 3 As at 2.13–2.45 Å.

The lowest states of the two searches for Ba7Mg4BeAs3Cl15, in the potential:
group  atoms  Å³/atom  meV/atom
P1        60    28.51       0.0
P1        60    28.68       0.8
P1        60    28.46       2.5
P1        60    29.12       2.6
P1        60    28.51       3.0
P1        60    28.54       4.5
P1        30    28.38      17.4
P1        30    28.55      18.3
P1        30    27.98      21.2
P1        30    28.06      22.9
P1        60    28.49      24.9
P1        30    28.49      26.1

The lowest of them:
P1; a 10.534, b 12.761, c 12.789, α 84.8, β 88.9, γ 87.7
Ba 0.247 0.308 0.494
Ba 0.628 0.356 0.707
Ba 0.649 0.739 0.179
Ba 0.698 0.997 0.841
Ba 0.090 0.172 0.896
Ba 0.163 0.654 0.269
Ba 0.764 0.362 0.319
Ba 0.258 0.796 0.878
Ba 0.406 0.441 0.064
Ba 0.540 0.951 0.531
Ba 0.868 0.652 0.554
Ba 0.913 0.543 0.972
Ba 0.034 0.019 0.504
Ba 0.368 0.025 0.171
Mg 0.677 0.217 0.069
Mg 0.809 0.999 0.284
Mg 0.082 0.241 0.207
Mg 0.190 0.541 0.743
Mg 0.298 0.750 0.519
Mg 0.591 0.676 0.776
Mg 0.940 0.928 0.075
Mg 0.466 0.546 0.460
Be 0.409 0.592 0.655
Be 0.896 0.126 0.128
As 0.046 0.028 0.215
As 0.895 0.293 0.085
As 0.711 0.014 0.100
As 0.555 0.683 0.566
As 0.407 0.553 0.824
As 0.239 0.554 0.543
Cl 0.769 0.545 0.771
Cl 0.380 0.837 0.354
Cl 0.533 0.135 0.673
Cl 0.325 0.021 0.933
Cl 0.741 0.840 0.374
Cl 0.831 0.198 0.794
Cl 0.253 0.238 0.076
Cl 0.505 0.859 0.766
Cl 0.069 0.795 0.438
Cl 0.539 0.271 0.931
Cl 0.201 0.405 0.261
Cl 0.675 0.515 0.109
Cl 0.837 0.413 0.546
Cl 0.452 0.573 0.275
Cl 0.528 0.362 0.473
Cl 0.997 0.939 0.894
Cl 0.941 0.746 0.116
Cl 0.011 0.242 0.392
Cl 0.741 0.107 0.417
Cl 0.875 0.583 0.322
Cl 0.537 0.258 0.212
Cl 0.250 0.889 0.626
Cl 0.373 0.793 0.100
Cl 0.041 0.683 0.773
Cl 0.143 0.156 0.661
Cl 0.817 0.902 0.636
Cl 0.178 0.594 0.040
Cl 0.072 0.405 0.823
Cl 0.324 0.099 0.404
Cl 0.710 0.743 0.930
Ba has 6 to 9 As/Cl at 2.97–3.75 Å; Mg has 4 or 5 As/Cl at 2.33–2.87 Å; Be has 3 As at 2.16–2.51 Å.
